# Phonons of F1-1 in DFT: SrNb5Pt3

Calculated with VASP (r²SCAN+rVV10) and phonopy.

## The displacements

| Run | Atom | Displacement (Å) | Energy above the undisplaced cell (meV) | Restoring force over displacement (eV/Å²) | Electronic steps |
| --- | --- | --- | --- | --- | --- |
| 1 | Sr 1 | 0.0139 −0.0144 0.0000 | 1.46 | 5.257 | 79 |
| 2 | Sr 1 | 0.0139 0.0144 0.0000 | 1.30 | 5.253 | 50 |
| 3 | Sr 1 | 0.0020 0.0021 0.0198 | 0.60 | 4.285 | 54 |
| 4 | Sr 3 | 0.0139 −0.0144 0.0000 | 0.75 | 5.130 | 48 |
| 5 | Sr 3 | 0.0139 0.0144 0.0000 | 0.68 | 5.143 | 33 |
| 6 | Sr 3 | 0.0020 0.0021 0.0198 | 0.41 | 4.034 | 32 |
| 7 | Sr 5 | 0.0139 −0.0144 0.0000 | 1.14 | 5.079 | 36 |
| 8 | Sr 5 | 0.0139 0.0144 0.0000 | 1.36 | 5.047 | 33 |
| 9 | Sr 5 | 0.0020 0.0021 0.0198 | 0.30 | 4.092 | 40 |
| 10 | Sr 7 | 0.0139 −0.0144 0.0000 | 0.69 | 4.956 | 40 |
| 11 | Sr 7 | 0.0139 0.0144 0.0000 | 0.85 | 4.953 | 36 |
| 12 | Sr 7 | 0.0020 0.0021 0.0198 | 0.36 | 4.088 | 33 |
| 13 | Nb 9 | 0.0139 −0.0144 0.0000 | 2.68 | 13.201 | 80 |
| 14 | Nb 9 | 0.0139 0.0144 0.0000 | 2.81 | 13.267 | 55 |
| 15 | Nb 9 | 0.0020 0.0021 0.0198 | 2.98 | 13.483 | 32 |
| 16 | Nb 11 | 0.0139 −0.0144 0.0000 | 2.52 | 12.149 | 41 |
| 17 | Nb 11 | 0.0139 0.0144 0.0000 | 2.68 | 12.129 | 58 |
| 18 | Nb 11 | 0.0020 0.0021 0.0198 | 2.52 | 8.331 | 33 |
| 19 | Nb 13 | 0.0139 −0.0144 0.0000 | 1.96 | 9.480 | 38 |
| 20 | Nb 13 | 0.0139 0.0144 0.0000 | 1.81 | 9.492 | 36 |
| 21 | Nb 13 | 0.0020 0.0021 0.0198 | 2.55 | 8.249 | 38 |
| 22 | Nb 15 | 0.0139 −0.0144 0.0000 | 2.84 | 12.523 | 38 |
| 23 | Nb 15 | 0.0139 0.0144 0.0000 | 2.27 | 12.456 | 53 |
| 24 | Nb 15 | 0.0020 0.0021 0.0198 | 3.82 | 14.237 | 36 |
| 25 | Nb 17 | 0.0139 −0.0144 0.0000 | 2.78 | 9.951 | 38 |
| 26 | Nb 17 | 0.0139 0.0144 0.0000 | 2.73 | 9.954 | 48 |
| 27 | Nb 17 | 0.0020 0.0021 0.0198 | 1.34 | 11.177 | 33 |
| 28 | Nb 19 | 0.0139 −0.0144 0.0000 | 2.22 | 13.244 | 39 |
| 29 | Nb 19 | 0.0139 0.0144 0.0000 | 2.52 | 13.283 | 75 |
| 30 | Nb 19 | 0.0020 0.0021 0.0198 | 2.68 | 12.871 | 53 |
| 31 | Nb 21 | 0.0139 −0.0144 0.0000 | 2.60 | 13.000 | 54 |
| 32 | Nb 21 | 0.0139 0.0144 0.0000 | 2.46 | 12.870 | 32 |
| 33 | Nb 21 | 0.0020 0.0021 0.0198 | 2.63 | 9.015 | 40 |
| 35 | Nb 23 | 0.0139 0.0144 0.0000 | 1.81 | 9.650 | 56 |
| 36 | Nb 23 | 0.0020 0.0021 0.0198 | 2.47 | 8.576 | 36 |
| 37 | Nb 25 | 0.0139 −0.0144 0.0000 | 1.37 | 9.986 | 33 |
| 38 | Nb 25 | 0.0139 0.0144 0.0000 | 1.02 | 9.979 | 35 |
| 39 | Nb 25 | 0.0020 0.0021 0.0198 | 1.05 | 11.158 | 46 |
| 40 | Nb 27 | 0.0139 −0.0144 0.0000 | 2.56 | 12.591 | 32 |
| 41 | Nb 27 | 0.0139 0.0144 0.0000 | 2.42 | 12.524 | 39 |
| 42 | Nb 27 | 0.0020 0.0021 0.0198 | 3.00 | 12.715 | 45 |
| 43 | Nb 29 | 0.0139 −0.0144 0.0000 | 2.16 | 11.171 | 55 |
| 44 | Nb 29 | 0.0139 0.0144 0.0000 | 2.12 | 11.039 | 79 |
| 45 | Nb 29 | 0.0020 0.0021 0.0198 | 2.54 | 11.179 | 63 |
| 46 | Nb 31 | 0.0139 −0.0144 0.0000 | 2.77 | 12.314 | 58 |
| 47 | Nb 31 | 0.0139 0.0144 0.0000 | 2.33 | 12.305 | 46 |
| 49 | Nb 33 | 0.0139 −0.0144 0.0000 | 1.34 | 10.709 | 54 |
| 50 | Nb 33 | 0.0139 0.0144 0.0000 | 1.50 | 10.789 | 32 |
| 51 | Nb 33 | 0.0020 0.0021 0.0198 | 2.62 | 9.042 | 86 |
| 52 | Nb 35 | 0.0139 −0.0144 0.0000 | 2.13 | 12.463 | 39 |
| 53 | Nb 35 | 0.0139 0.0144 0.0000 | 2.63 | 12.359 | 32 |
| 54 | Nb 35 | 0.0020 0.0021 0.0198 | 3.79 | 14.097 | 55 |
| 55 | Nb 37 | 0.0139 −0.0144 0.0000 | 2.97 | 10.228 | 50 |
| 56 | Nb 37 | 0.0139 0.0144 0.0000 | 3.10 | 10.180 | 34 |
| 57 | Nb 37 | 0.0020 0.0021 0.0198 | 0.61 | 11.211 | 66 |
| 58 | Nb 39 | 0.0139 −0.0144 0.0000 | 2.38 | 11.061 | 40 |
| 59 | Nb 39 | 0.0139 0.0144 0.0000 | 2.21 | 11.153 | 50 |
| 60 | Nb 39 | 0.0020 0.0021 0.0198 | 2.32 | 11.376 | 32 |
| 61 | Nb 41 | 0.0139 −0.0144 0.0000 | 2.54 | 13.020 | 34 |
| 62 | Nb 41 | 0.0139 0.0144 0.0000 | 2.62 | 13.051 | 33 |
| 63 | Nb 41 | 0.0020 0.0021 0.0198 | 2.88 | 9.126 | 37 |
| 64 | Nb 43 | 0.0139 −0.0144 0.0000 | 2.61 | 10.565 | 39 |
| 65 | Nb 43 | 0.0139 0.0144 0.0000 | 2.99 | 10.642 | 80 |
| 66 | Nb 43 | 0.0020 0.0021 0.0198 | 2.54 | 8.544 | 49 |
| 67 | Nb 45 | 0.0139 −0.0144 0.0000 | 1.05 | 10.129 | 60 |
| 68 | Nb 45 | 0.0139 0.0144 0.0000 | 0.97 | 10.040 | 23 |
| 69 | Nb 45 | 0.0020 0.0021 0.0198 | 0.43 | 11.376 | 25 |
| 70 | Nb 47 | 0.0139 −0.0144 0.0000 | 2.58 | 12.551 | 35 |
| 71 | Nb 47 | 0.0139 0.0144 0.0000 | 2.51 | 12.524 | 88 |
| 72 | Nb 47 | 0.0020 0.0021 0.0198 | 2.64 | 12.759 | 39 |
| 73 | Pt 49 | 0.0139 −0.0144 0.0000 | 0.78 | 5.256 | 51 |
| 74 | Pt 49 | 0.0139 0.0144 0.0000 | 0.80 | 5.235 | 63 |
| 75 | Pt 49 | 0.0020 0.0021 0.0198 | 0.87 | 7.425 | 45 |
| 76 | Pt 51 | 0.0139 −0.0144 0.0000 | 1.16 | 4.742 | 35 |
| 77 | Pt 51 | 0.0139 0.0144 0.0000 | 0.95 | 4.813 | 55 |
| 78 | Pt 51 | 0.0020 0.0021 0.0198 | 1.69 | 7.930 | 49 |
| 79 | Pt 53 | 0.0139 −0.0144 0.0000 | 1.41 | 8.901 | 36 |
| 80 | Pt 53 | 0.0139 0.0144 0.0000 | 2.09 | 8.629 | 32 |
| 81 | Pt 53 | 0.0020 0.0021 0.0198 | 1.57 | 8.881 | 45 |
| 82 | Pt 55 | 0.0139 −0.0144 0.0000 | 1.18 | 5.281 | 25 |
| 83 | Pt 55 | 0.0139 0.0144 0.0000 | 1.26 | 5.286 | 33 |
| 84 | Pt 55 | 0.0020 0.0021 0.0198 | 1.11 | 7.666 | 30 |
| 85 | Pt 57 | 0.0139 −0.0144 0.0000 | 0.66 | 5.357 | 38 |
| 86 | Pt 57 | 0.0139 0.0144 0.0000 | 1.27 | 5.412 | 60 |
| 87 | Pt 57 | 0.0020 0.0021 0.0198 | 0.38 | 6.312 | 33 |
| 89 | Pt 59 | 0.0139 0.0144 0.0000 | 2.09 | 8.575 | 51 |
| 90 | Pt 59 | 0.0020 0.0021 0.0198 | 1.55 | 7.499 | 74 |
| 91 | Pt 61 | 0.0139 −0.0144 0.0000 | 1.10 | 5.534 | 37 |
| 92 | Pt 61 | 0.0139 0.0144 0.0000 | 1.22 | 5.498 | 33 |
| 93 | Pt 61 | 0.0020 0.0021 0.0198 | 1.27 | 7.053 | 53 |
| 94 | Pt 63 | 0.0139 −0.0144 0.0000 | 0.95 | 4.751 | 29 |
| 95 | Pt 63 | 0.0139 0.0144 0.0000 | 1.01 | 4.737 | 36 |
| 96 | Pt 63 | 0.0020 0.0021 0.0198 | 1.73 | 7.758 | 30 |
| 97 | Pt 65 | 0.0139 −0.0144 0.0000 | 2.10 | 8.643 | 53 |
| 98 | Pt 65 | 0.0139 0.0144 0.0000 | 1.56 | 8.918 | 26 |
| 99 | Pt 65 | 0.0020 0.0021 0.0198 | 1.66 | 9.571 | 33 |
| 100 | Pt 67 | 0.0139 −0.0144 0.0000 | 0.92 | 5.587 | 35 |
| 101 | Pt 67 | 0.0139 0.0144 0.0000 | 1.15 | 5.587 | 30 |
| 102 | Pt 67 | 0.0020 0.0021 0.0198 | 1.27 | 7.196 | 99 |
| 103 | Pt 69 | 0.0139 −0.0144 0.0000 | 1.33 | 5.440 | 39 |
| 104 | Pt 69 | 0.0139 0.0144 0.0000 | 0.71 | 5.383 | 63 |
| 105 | Pt 69 | 0.0020 0.0021 0.0198 | 0.40 | 6.418 | 27 |
| 106 | Pt 71 | 0.0139 −0.0144 0.0000 | 2.06 | 8.594 | 58 |
| 107 | Pt 71 | 0.0139 0.0144 0.0000 | 1.29 | 8.307 | 43 |
| 108 | Pt 71 | 0.0020 0.0021 0.0198 | 1.82 | 7.741 | 33 |
| 109 | Sr 1 | −0.0139 0.0144 −0.0000 | 0.71 | 5.270 | 33 |
| 110 | Sr 1 | −0.0139 −0.0144 −0.0000 | 0.68 | 5.242 | 39 |
| 111 | Sr 1 | −0.0020 −0.0021 −0.0198 | 1.10 | 4.256 | 55 |
| 112 | Sr 3 | −0.0139 0.0144 −0.0000 | 1.29 | 5.132 | 69 |
| 113 | Sr 3 | −0.0139 −0.0144 −0.0000 | 1.44 | 5.126 | 56 |
| 114 | Sr 3 | −0.0020 −0.0021 −0.0198 | 1.19 | 4.067 | 34 |
| 116 | Sr 5 | −0.0139 −0.0144 −0.0000 | 0.66 | 5.099 | 43 |
| 117 | Sr 5 | −0.0020 −0.0021 −0.0198 | 1.33 | 4.210 | 45 |
| 118 | Sr 7 | −0.0139 0.0144 −0.0000 | 1.29 | 4.953 | 36 |
| 119 | Sr 7 | −0.0139 −0.0144 −0.0000 | 1.10 | 4.937 | 60 |
| 120 | Sr 7 | −0.0020 −0.0021 −0.0198 | 1.41 | 4.047 | 33 |
| 121 | Nb 9 | −0.0139 0.0144 −0.0000 | 2.63 | 13.287 | 29 |
| 122 | Nb 9 | −0.0139 −0.0144 −0.0000 | 2.51 | 13.324 | 45 |
| 123 | Nb 9 | −0.0020 −0.0021 −0.0198 | 2.43 | 13.610 | 29 |
| 124 | Nb 11 | −0.0139 0.0144 −0.0000 | 2.36 | 12.205 | 44 |
| 125 | Nb 11 | −0.0139 −0.0144 −0.0000 | 2.15 | 12.118 | 58 |
| 126 | Nb 11 | −0.0020 −0.0021 −0.0198 | 0.81 | 8.203 | 65 |
| 127 | Nb 13 | −0.0139 0.0144 −0.0000 | 1.85 | 9.650 | 79 |
| 128 | Nb 13 | −0.0139 −0.0144 −0.0000 | 1.99 | 9.564 | 43 |
| 129 | Nb 13 | −0.0020 −0.0021 −0.0198 | 0.63 | 8.259 | 40 |
| 130 | Nb 15 | −0.0139 0.0144 −0.0000 | 2.15 | 12.484 | 48 |
| 131 | Nb 15 | −0.0139 −0.0144 −0.0000 | 2.67 | 12.423 | 58 |
| 132 | Nb 15 | −0.0020 −0.0021 −0.0198 | 1.90 | 14.302 | 46 |
| 133 | Nb 17 | −0.0139 0.0144 −0.0000 | 1.12 | 9.925 | 31 |
| 134 | Nb 17 | −0.0139 −0.0144 −0.0000 | 1.27 | 9.929 | 79 |
| 135 | Nb 17 | −0.0020 −0.0021 −0.0198 | 3.18 | 11.047 | 56 |
| 136 | Nb 19 | −0.0139 0.0144 −0.0000 | 2.88 | 13.192 | 51 |
| 137 | Nb 19 | −0.0139 −0.0144 −0.0000 | 2.79 | 13.224 | 38 |
| 138 | Nb 19 | −0.0020 −0.0021 −0.0198 | 2.46 | 12.759 | 54 |
| 139 | Nb 21 | −0.0139 0.0144 −0.0000 | 2.50 | 12.848 | 36 |
| 140 | Nb 21 | −0.0139 −0.0144 −0.0000 | 2.70 | 12.904 | 43 |
| 141 | Nb 21 | −0.0020 −0.0021 −0.0198 | 1.01 | 9.087 | 53 |
| 142 | Nb 23 | −0.0139 0.0144 −0.0000 | 1.82 | 9.348 | 34 |
| 143 | Nb 23 | −0.0139 −0.0144 −0.0000 | 2.02 | 9.473 | 36 |
| 144 | Nb 23 | −0.0020 −0.0021 −0.0198 | 0.95 | 8.521 | 41 |
| 145 | Nb 25 | −0.0139 0.0144 −0.0000 | 2.66 | 9.988 | 59 |
| 146 | Nb 25 | −0.0139 −0.0144 −0.0000 | 2.83 | 9.989 | 48 |
| 147 | Nb 25 | −0.0020 −0.0021 −0.0198 | 3.38 | 11.015 | 84 |
| 148 | Nb 27 | −0.0139 0.0144 −0.0000 | 2.44 | 12.516 | 40 |
| 149 | Nb 27 | −0.0139 −0.0144 −0.0000 | 2.61 | 12.598 | 85 |
| 150 | Nb 27 | −0.0020 −0.0021 −0.0198 | 2.08 | 12.686 | 35 |
| 151 | Nb 29 | −0.0139 0.0144 −0.0000 | 2.24 | 11.031 | 62 |
| 152 | Nb 29 | −0.0139 −0.0144 −0.0000 | 2.27 | 11.088 | 40 |
| 153 | Nb 29 | −0.0020 −0.0021 −0.0198 | 1.89 | 11.096 | 45 |
| 154 | Nb 31 | −0.0139 0.0144 −0.0000 | 2.18 | 12.215 | 57 |
| 155 | Nb 31 | −0.0139 −0.0144 −0.0000 | 2.58 | 12.214 | 48 |
| 156 | Nb 31 | −0.0020 −0.0021 −0.0198 | 0.73 | 8.225 | 33 |
| 157 | Nb 33 | −0.0139 0.0144 −0.0000 | 2.87 | 10.662 | 39 |
| 158 | Nb 33 | −0.0139 −0.0144 −0.0000 | 2.78 | 10.639 | 60 |
| 159 | Nb 33 | −0.0020 −0.0021 −0.0198 | 0.98 | 8.958 | 51 |
| 160 | Nb 35 | −0.0139 0.0144 −0.0000 | 2.84 | 12.544 | 52 |
| 161 | Nb 35 | −0.0139 −0.0144 −0.0000 | 2.17 | 12.445 | 30 |
| 162 | Nb 35 | −0.0020 −0.0021 −0.0198 | 1.91 | 14.178 | 49 |
| 163 | Nb 37 | −0.0139 0.0144 −0.0000 | 1.10 | 10.124 | 36 |
| 164 | Nb 37 | −0.0139 −0.0144 −0.0000 | 0.90 | 10.059 | 48 |
| 165 | Nb 37 | −0.0020 −0.0021 −0.0198 | 3.83 | 11.346 | 36 |
| 166 | Nb 39 | −0.0139 0.0144 −0.0000 | 2.10 | 11.163 | 39 |
| 167 | Nb 39 | −0.0139 −0.0144 −0.0000 | 2.23 | 11.064 | 56 |
| 168 | Nb 39 | −0.0020 −0.0021 −0.0198 | 2.15 | 11.278 | 5 |
| 169 | Nb 41 | −0.0139 0.0144 −0.0000 | 2.68 | 13.159 | 42 |
| 170 | Nb 41 | −0.0139 −0.0144 −0.0000 | 2.67 | 13.036 | 44 |
| 171 | Nb 41 | −0.0020 −0.0021 −0.0198 | 0.77 | 9.089 | 26 |
| 172 | Nb 43 | −0.0139 0.0144 −0.0000 | 1.67 | 10.596 | 33 |
| 173 | Nb 43 | −0.0139 −0.0144 −0.0000 | 1.26 | 10.678 | 48 |
| 174 | Nb 43 | −0.0020 −0.0021 −0.0198 | 0.89 | 8.608 | 27 |
| 175 | Nb 45 | −0.0139 0.0144 −0.0000 | 3.00 | 10.129 | 61 |
| 176 | Nb 45 | −0.0139 −0.0144 −0.0000 | 3.00 | 10.118 | 40 |
| 177 | Nb 45 | −0.0020 −0.0021 −0.0198 | 4.15 | 11.549 | 65 |
| 179 | Nb 47 | −0.0139 −0.0144 −0.0000 | 2.57 | 12.484 | 33 |
| 180 | Nb 47 | −0.0020 −0.0021 −0.0198 | 2.41 | 12.687 | 33 |
| 181 | Pt 49 | −0.0139 0.0144 −0.0000 | 1.26 | 5.237 | 32 |
| 182 | Pt 49 | −0.0139 −0.0144 −0.0000 | 1.33 | 5.186 | 43 |
| 183 | Pt 49 | −0.0020 −0.0021 −0.0198 | 2.15 | 7.793 | 94 |
| 184 | Pt 51 | −0.0139 0.0144 −0.0000 | 0.73 | 4.731 | 79 |
| 185 | Pt 51 | −0.0139 −0.0144 −0.0000 | 0.97 | 4.773 | 47 |
| 186 | Pt 51 | −0.0020 −0.0021 −0.0198 | 1.45 | 7.755 | 60 |
| 187 | Pt 53 | −0.0139 0.0144 −0.0000 | 2.18 | 8.666 | 33 |
| 188 | Pt 53 | −0.0139 −0.0144 −0.0000 | 1.35 | 8.857 | 32 |
| 189 | Pt 53 | −0.0020 −0.0021 −0.0198 | 2.00 | 8.890 | 54 |
| 190 | Pt 55 | −0.0139 0.0144 −0.0000 | 0.89 | 5.273 | 68 |
| 191 | Pt 55 | −0.0139 −0.0144 −0.0000 | 0.91 | 5.298 | 28 |
| 192 | Pt 55 | −0.0020 −0.0021 −0.0198 | 1.98 | 7.959 | 44 |
| 194 | Pt 57 | −0.0139 −0.0144 −0.0000 | 0.85 | 5.370 | 50 |
| 196 | Pt 59 | −0.0139 0.0144 −0.0000 | 2.23 | 8.596 | 52 |
| 197 | Pt 59 | −0.0139 −0.0144 −0.0000 | 1.26 | 8.282 | 50 |
| 198 | Pt 59 | −0.0020 −0.0021 −0.0198 | 1.40 | 7.350 | 32 |
| 199 | Pt 61 | −0.0139 0.0144 −0.0000 | 1.16 | 5.545 | 37 |
| 200 | Pt 61 | −0.0139 −0.0144 −0.0000 | 1.15 | 5.561 | 33 |
| 201 | Pt 61 | −0.0020 −0.0021 −0.0198 | 1.57 | 7.266 | 46 |
| 202 | Pt 63 | −0.0139 0.0144 −0.0000 | 0.94 | 4.742 | 44 |
| 203 | Pt 63 | −0.0139 −0.0144 −0.0000 | 0.96 | 4.712 | 33 |
| 204 | Pt 63 | −0.0020 −0.0021 −0.0198 | 1.26 | 7.499 | 43 |
| 205 | Pt 65 | −0.0139 0.0144 −0.0000 | 1.45 | 8.882 | 30 |
| 206 | Pt 65 | −0.0139 −0.0144 −0.0000 | 2.01 | 8.649 | 46 |
| 207 | Pt 65 | −0.0020 −0.0021 −0.0198 | 2.22 | 9.564 | 87 |
| 208 | Pt 67 | −0.0139 0.0144 −0.0000 | 1.16 | 5.615 | 34 |
| 209 | Pt 67 | −0.0139 −0.0144 −0.0000 | 1.06 | 5.562 | 57 |
| 210 | Pt 67 | −0.0020 −0.0021 −0.0198 | 1.62 | 7.427 | 37 |
| 211 | Pt 69 | −0.0139 0.0144 −0.0000 | 0.82 | 5.397 | 60 |
| 212 | Pt 69 | −0.0139 −0.0144 −0.0000 | 1.45 | 5.422 | 58 |
| 213 | Pt 69 | −0.0020 −0.0021 −0.0198 | 2.15 | 6.457 | 33 |
| 214 | Pt 71 | −0.0139 0.0144 −0.0000 | 1.31 | 8.294 | 29 |
| 215 | Pt 71 | −0.0139 −0.0144 −0.0000 | 2.06 | 8.555 | 53 |
| 216 | Pt 71 | −0.0020 −0.0021 −0.0198 | 1.22 | 7.457 | 46 |

## The run that the report quotes

```
DAV:  40    -0.245071376486E+04   -0.10583E-04   -0.25198E-04 14790   0.267E-02    0.565E-01
DAV:  41    -0.245071376222E+04    0.26389E-05   -0.24503E-05 13740   0.694E-03    0.559E-01
DAV:  42    -0.245071370725E+04    0.54976E-04   -0.21101E-05 14910   0.103E-02    0.468E-01
DAV:  43    -0.245071356191E+04    0.14534E-03   -0.22786E-04 18270   0.287E-02    0.311E-01
DAV:  44    -0.245071356678E+04   -0.48724E-05   -0.57786E-05 14550   0.122E-02    0.193E-01
DAV:  45    -0.245071355413E+04    0.12645E-04   -0.37819E-05 15645   0.105E-02    0.948E-02
DAV:  46    -0.245071355259E+04    0.15401E-05   -0.91810E-06 11100   0.568E-03
   1 F= -.24507136E+04 E0= -.24505888E+04  d E =-.249575E+00
```

```
  FREE ENERGIE OF THE ION-ELECTRON SYSTEM (eV)
  ---------------------------------------------------
  free  energy   TOTEN  =     -2450.71355259 eV

  energy  without entropy=    -2450.46397711  energy(sigma->0) =    -2450.58876485
 POSITION                                       TOTAL-FORCE (eV/Angst)
 -----------------------------------------------------------------------------------
      6.41050      3.34021     13.89521        -0.020830      0.003507      0.014079
      6.41043     -3.34736     13.89531        -0.020418      0.004537      0.013932
      3.22349      3.34296     13.89199         0.019020      0.003401      0.017149
      9.65427      3.34292     13.89247         0.019772      0.002455      0.017464
     12.85738     -0.00134     13.89298        -0.014518     -0.003060      0.024295
      6.42660     -0.00130     13.89250        -0.013999     -0.003775      0.023743
      9.63763     -0.00545     13.88813         0.011780     -0.004971      0.025184
      3.20686     -0.00541     13.88766         0.012545     -0.004347      0.025718
      1.64480      1.67113      8.45384         0.000635     -0.003343     -0.012843
      8.07557      1.67109      8.45432         0.004377     -0.003896     -0.014720
      6.42247      3.33056     10.10179        -0.009615     -0.014378     -0.027972
      6.42240     -3.35701     10.10190        -0.010046     -0.014400     -0.027135
      1.62536      1.67085      2.09937         0.007220      0.002177     -0.053971
      8.05613      1.67081      2.09985         0.026599     -0.009388     -0.079923
      6.42145      3.34529      3.66413         0.021527      0.046936      0.250816
      6.42342     -3.34016      3.68402        -0.003422      0.014838     -0.032660
      1.67529      1.66949      5.14484        -0.039136      0.000870      0.050388
      8.10606      1.66945      5.14532        -0.063152      0.019822      0.018727
      4.77246      1.67112      8.45485         0.001494     -0.005989     -0.010453
     11.20323      1.67108      8.45533         0.005337     -0.005241     -0.009082
      9.64018     -3.32994     10.18522         0.004029      0.000979     -0.038576
      9.64025      3.35763     10.18512         0.003690      0.000844     -0.038620
      4.79354      1.66937      2.09580        -0.031092     -0.008057     -0.075605
     11.22431      1.66933      2.09628        -0.008998      0.004493     -0.044849
      4.74050      1.66936      5.14452         0.060768      0.015107      0.021151
     11.17127      1.66932      5.14500         0.039652     -0.000163      0.048711
      9.63952     -3.34901      6.86558         0.004254     -0.002667     -0.018360
      9.63959      3.33856      6.86547        -0.001613     -0.003051     -0.018710
      8.01390     -1.67581      8.37872         0.005566      0.002314     -0.016140
      8.01397      5.01176      8.37862         0.007944      0.003720     -0.019705
     12.85563      0.00813     10.09007        -0.004554      0.023533     -0.037022
      6.42486      0.00817     10.08960        -0.004509      0.022868     -0.037141
      7.98348     -1.67502      1.97198         0.038028     -0.004378     -0.055729
      7.98355      5.01255      1.97188         0.050217      0.002180     -0.071731
      6.42362      6.67965      3.68335         0.000246     -0.020058     -0.020986
      6.42355     -0.00792      3.68345         0.000544     -0.025780     -0.021234
      7.94534     -1.67386      5.30111        -0.051331     -0.001338      0.075719
      7.94540      5.01371      5.30101        -0.083712     -0.024462      0.042158
      4.83469      5.01249      8.37899        -0.008301      0.007214     -0.010326
      4.83462     -1.67508      8.37909        -0.005906      0.005203     -0.007456
      9.63781     -0.01825     10.17444         0.005855     -0.000741     -0.045860
      3.20704     -0.01821     10.17396         0.005875     -0.000931     -0.045762
      4.86428      5.01415      1.96949        -0.055188     -0.001723     -0.065737
      4.86422     -1.67342      1.96960        -0.038406     -0.010170     -0.047797
      4.90264      5.01391      5.30053         0.075467     -0.016153      0.043879
      4.90257     -1.67366      5.30064         0.048781      0.002687      0.074136
      9.63929      0.00057      6.86437        -0.002897      0.007152     -0.000862
      3.20852      0.00062      6.86389         0.000329      0.007363     -0.000806
      8.01864     -5.02188     11.52722         0.012922      0.001337      0.024570
      8.01871      1.66569     11.52711         0.012817      0.001620      0.024995
      6.42520      3.24284      0.60889        -0.004305      0.003508     -0.056834
      6.42513     -3.44473      0.60899        -0.005267      0.007788      0.003102
      6.42374      3.13648      6.86914        -0.002355     -0.000347     -0.021384
      6.42367     -3.55109      6.86924        -0.001942      0.004367      0.007377
      4.82881      1.65796     11.52972        -0.008730      0.001631      0.018726
     11.25958      1.65792     11.53020        -0.008722      0.001153      0.018250
      9.63877     -3.32916      0.64134         0.002268     -0.018056      0.047586
      9.63883      3.35841      0.64123         0.006898     -0.018039      0.048532
      9.63959     -3.10201      3.69160        -0.000597     -0.043952      0.003422
      9.63966      3.58556      3.69150         0.004443     -0.043994      0.002727
      7.98308     -1.67049     11.51345         0.005411     -0.000927      0.005421
      7.98315      5.01708     11.51334         0.005738     -0.001370      0.005995
      6.42969      0.09505      0.61004        -0.002945     -0.001768     -0.001892
     12.86047      0.09501      0.61052        -0.003140      0.000659     -0.003052
     12.85478      0.20421      6.86980        -0.004418     -0.007828      0.010387
      6.42400      0.20425      6.86933        -0.004463     -0.002434      0.010573
      4.86296      5.02557     11.51558        -0.001933     -0.008048      0.003016
      4.86289     -1.66200     11.51568        -0.001654     -0.007489      0.003083
      9.63653     -0.01857      0.64332         0.003589      0.020984      0.034098
      3.20575     -0.01853      0.64284         0.001745      0.019723      0.034135
      9.63892     -0.24549      3.69093         0.000019      0.040358     -0.001139
      3.20815     -0.24544      3.69046         0.004711      0.039382     -0.001168
 -----------------------------------------------------------------------------------
    total drift:                                0.006589      0.000452     -0.001459
```

## Frequencies at the wave vectors that the supercell holds, in THz

(0.500, 0.500, 0.000): 0.85 1.00 1.41 1.48 1.55 1.62 1.64 1.67 1.75 1.78 1.98 2.07 2.09 2.12 2.12 2.19 2.25 2.30 2.31 2.35 2.42 2.45 2.47 2.50 2.61 2.64 2.67 2.72 2.73 2.79 2.80 2.84 2.86 3.01 3.12 3.25 3.27 3.32 3.34 3.40 3.56 3.57 3.59 3.64 3.64 3.71 3.92 3.94 3.96 3.98 3.98 4.08 4.13 4.15 4.17 4.24 4.31 4.43 4.47 4.51 4.62 4.69 4.73 4.74 4.83 4.87 4.89 4.95 5.00 5.01 5.04 5.11 5.21 5.28 5.40 5.44 5.44 5.49 5.52 5.63 5.72 5.74 5.81 5.82 5.84 5.87 5.92 6.00 6.08 6.11 6.16 6.22 6.24 6.30 6.38 6.43 6.50 6.57 6.70 6.72 6.79 6.82 6.86 6.90 6.93 7.03 7.07 7.10

Further known sources of error: the form of the fit or interpolation.
